# A search for hops corrected by DFT for S1: Er3Al4O4F13

Its self-consistent runs
| Program | Functional | Cutoff (eV) | Cell | Å³/atom | k-points | Energy (eV) | Pressure (GPa) | Largest force (eV/Å) |
| --- | --- | --- | --- | --- | --- | --- | --- | --- |
| VASP | r2scan+rvv10 (4f in the core, charge -1) | 600 | Er6Al8O8F27 | 10.881 | 1 | −566.58009 | 3.541 | 0.3627 |
| VASP | r2scan+rvv10 (4f in the core, charge -1) | 600 | Er6Al8O8F27 | 10.881 | 1 | −566.62398 | 3.624 | 0.0615 |
| VASP | r2scan+rvv10 (4f in the core, charge -1) | 600 | Er6Al8O8F27 | 10.881 | 1 | −566.54111 | 4.111 | 0.2820 |
| VASP | r2scan+rvv10 (4f in the core, charge -1) | 600 | Er6Al8O8F27 | 10.881 | 1 | −566.58871 | 4.233 | 0.0669 |
| VASP | r2scan+rvv10 (4f in the core, charge -1) | 600 | Er6Al8O8F27 | 10.881 | 1 | −566.53363 | 4.099 | 0.2824 |
| VASP | r2scan+rvv10 (4f in the core, charge -1) | 600 | Er6Al8O8F27 | 10.881 | 1 | −566.58577 | 4.170 | 0.0950 |
| VASP | r2scan+rvv10 (4f in the core, charge -1) | 600 | Er6Al8O8F27 | 10.881 | 1 | −565.87012 | 4.082 | 0.4504 |
| VASP | r2scan+rvv10 (4f in the core, charge -1) | 600 | Er6Al8O8F27 | 10.881 | 1 | −565.89628 | 4.227 | 0.2964 |
| VASP | r2scan+rvv10 (4f in the core, charge -1) | 600 | Er6Al8O8F27 | 10.881 | 1 | −565.88994 | 4.286 | 0.2748 |
| VASP | r2scan+rvv10 (4f in the core, charge -1) | 600 | Er6Al8O8F27 | 10.881 | 1 | −565.91126 | 4.220 | 0.0189 |
| VASP | r2scan+rvv10 (4f in the core, charge -1) | 600 | Er6Al8O8F27 | 10.881 | 1 | −566.06824 | 4.573 | 0.2542 |
| VASP | r2scan+rvv10 (4f in the core, charge -1) | 600 | Er6Al8O8F27 | 10.881 | 1 | −566.09801 | 4.486 | 0.0816 |
| VASP | r2scan+rvv10 (4f in the core, charge -1) | 600 | Er6Al8O8F27 | 10.881 | 1 | −565.86610 | 4.075 | 0.4520 |
| VASP | r2scan+rvv10 (4f in the core, charge -1) | 600 | Er6Al8O8F27 | 10.881 | 1 | −565.90989 | 4.255 | 0.0565 |
| VASP | r2scan+rvv10 (4f in the core, charge -1) | 600 | Er6Al8O8F27 | 10.881 | 1 | −566.06616 | 4.538 | 0.2353 |
| VASP | r2scan+rvv10 (4f in the core, charge -1) | 600 | Er6Al8O8F27 | 10.881 | 1 | −566.09713 | 4.470 | 0.0829 |
| VASP | r2scan+rvv10 (4f in the core, charge -1) | 600 | Er6Al8O8F27 | 10.881 | 1 | −565.86009 | 4.108 | 0.4724 |
| VASP | r2scan+rvv10 (4f in the core, charge -1) | 600 | Er6Al8O8F27 | 10.881 | 1 | −565.90740 | 4.242 | 0.0610 |
